# Searches of neighbouring compositions: GeRh8Au3

DFT here is VASP in r²SCAN+rVV10. “The potential” is a learned interatomic potential.

Ge3Rh7, as DFT relaxed it:
Pmc21; a 4.037, b 12.773, c 5.341, α 90.0, β 90.0, γ 90.0
Ge 2b 0.500 0.088 0.809
Ge 2a 0.000 0.607 0.425
Ge 2a 0.000 0.791 0.891
Rh 2b 0.500 0.322 0.128
Rh 2a 0.000 0.402 0.441
Rh 2b 0.500 0.271 0.623
Rh 2b 0.500 0.476 0.753
Rh 2a 0.000 0.808 0.430
Rh 2a 0.000 0.025 0.572
Rh 2b 0.500 0.893 0.765
Ge has 8 or 10 neighbours at 2.45–2.91 Å; Rh has 11 to 13 neighbours at 2.45–2.91 Å.

The relaxation of Ge3Rh7 on the coarser k-mesh, printed by the script:
step   energy/eV  volume/Å³  force/(eV/Å)  pressure/GPa  cycles
   1  -410.17058    274.988        0.1759         0.233      22
   2    -410.182    275.474        0.0179         0.064      15
   3  -410.18265    275.608        0.0146         0.235      15
   4  -410.18111    276.044        0.0175        -0.223      15
   5  -410.18203    275.788        0.0023        -0.189      17
   6  -410.18234    275.701        0.0014         -0.15      19
   7  -410.18278    275.397        0.0031         0.078      18

VASP's OSZICAR for Ge3Rh7, on the final 8×6×3 k-mesh:
       N       E                     dE             d eps       ncg     rms          rms(c)
DAV:   1    -0.429588225496E+03   -0.42959E+03   -0.33886E+01 23440   0.732E+01    0.401E+01
DAV:   2    -0.571951456813E+03   -0.14236E+03   -0.26688E+02 24768   0.146E+02    0.138E+02
DAV:   3    -0.435031208670E+03    0.13692E+03   -0.12065E+02 22936   0.647E+01    0.564E+01
DAV:   4    -0.417805747055E+03    0.17225E+02   -0.38083E+01 23520   0.339E+01    0.297E+01
DAV:   5    -0.411086460657E+03    0.67193E+01   -0.16961E+01 23688   0.320E+01    0.136E+01
DAV:   6    -0.410622002175E+03    0.46446E+00   -0.57716E+00 22648   0.144E+01    0.855E+00
DAV:   7    -0.410376427234E+03    0.24557E+00   -0.97557E-01 22120   0.850E+00    0.630E+00
DAV:   8    -0.410412144615E+03   -0.35717E-01   -0.20097E-01 21112   0.401E+00    0.572E+00
DAV:   9    -0.410371584587E+03    0.40560E-01   -0.62077E-02 23848   0.208E+00    0.514E+00
DAV:  10    -0.410309850618E+03    0.61734E-01   -0.33399E-02 23840   0.168E+00    0.403E+00
DAV:  11    -0.410265968621E+03    0.43882E-01   -0.37561E-02 25632   0.157E+00    0.291E+00
DAV:  12    -0.410231246238E+03    0.34722E-01   -0.43941E-02 25920   0.169E+00    0.187E+00
DAV:  13    -0.410228836250E+03    0.24100E-02   -0.21030E-02 21984   0.987E-01    0.143E+00
DAV:  14    -0.410226463313E+03    0.23729E-02   -0.51078E-03 24400   0.558E-01    0.935E-01
DAV:  15    -0.410226197406E+03    0.26591E-03   -0.14409E-02 24176   0.117E+00    0.600E-01
DAV:  16    -0.410225074882E+03    0.11225E-02   -0.48467E-03 24480   0.572E-01    0.496E-01
DAV:  17    -0.410224656639E+03    0.41824E-03   -0.10810E-03 21336   0.292E-01    0.406E-01
DAV:  18    -0.410224284966E+03    0.37167E-03   -0.80807E-04 21488   0.245E-01    0.198E-01
DAV:  19    -0.410224270165E+03    0.14801E-04   -0.20998E-04 22272   0.875E-02    0.111E-01
DAV:  20    -0.410224253572E+03    0.16593E-04   -0.48803E-05 17608   0.488E-02    0.646E-02
DAV:  21    -0.410224250798E+03    0.27742E-05   -0.10158E-05  8960   0.282E-02
   1 F= -.41022425E+03 E0= -.41018426E+03  d E =-.799763E-01

Ge2Rh5, as DFT relaxed it:
Pnma; a 5.284, b 4.054, c 17.999, α 90.0, β 90.0, γ 90.0
Ge 4c 0.295 0.250 0.042
Ge 4c 0.834 0.250 0.175
Rh 4c 0.342 0.250 0.767
Rh 4c 0.831 0.250 0.030
Rh 4c 0.475 0.250 0.912
Rh 4c 0.344 0.250 0.179
Rh 4c 0.470 0.250 0.623
Ge has 8 or 10 neighbours at 2.46–2.86 Å; Rh has 11 to 13 neighbours at 2.46–2.91 Å.

The relaxation of Ge2Rh5 on the coarser k-mesh, printed by the script:
step   energy/eV  volume/Å³  force/(eV/Å)  pressure/GPa  cycles
   1  -577.23459    385.094        0.1782         0.129      20
   2  -577.25234    385.559         0.021         0.046      15

VASP's OSZICAR for Ge2Rh5, on the final 8×6×2 k-mesh:
       N       E                     dE             d eps       ncg     rms          rms(c)
DAV:   1    -0.582785629979E+03   -0.58279E+03   -0.12324E+01 31392   0.337E+01    0.240E+01
DAV:   2    -0.611777423569E+03   -0.28992E+02   -0.10318E+02 33528   0.714E+01    0.586E+01
DAV:   3    -0.583016180136E+03    0.28761E+02   -0.25667E+01 31888   0.372E+01    0.310E+01
DAV:   4    -0.580262887329E+03    0.27533E+01   -0.13301E+01 33328   0.172E+01    0.168E+01
DAV:   5    -0.577001068656E+03    0.32618E+01   -0.53204E+00 33984   0.156E+01    0.357E+00
DAV:   6    -0.577352245961E+03   -0.35118E+00   -0.17059E+00 29016   0.538E+00    0.289E+00
DAV:   7    -0.577362136496E+03   -0.98905E-02   -0.11452E-01 30776   0.283E+00    0.281E+00
DAV:   8    -0.577376954466E+03   -0.14818E-01   -0.43168E-02 30440   0.223E+00    0.261E+00
DAV:   9    -0.577364553286E+03    0.12401E-01   -0.14000E-02 31488   0.103E+00    0.219E+00
DAV:  10    -0.577329474890E+03    0.35078E-01   -0.21187E-02 33208   0.115E+00    0.160E+00
DAV:  11    -0.577319762861E+03    0.97120E-02   -0.19032E-02 35048   0.794E-01    0.121E+00
DAV:  12    -0.577318915880E+03    0.84698E-03   -0.58741E-03 30104   0.407E-01    0.964E-01
DAV:  13    -0.577318601907E+03    0.31397E-03   -0.88536E-04 35024   0.147E-01    0.875E-01
DAV:  14    -0.577318111270E+03    0.49064E-03   -0.16524E-04 28080   0.816E-02    0.796E-01
DAV:  15    -0.577317025560E+03    0.10857E-02   -0.15330E-03 27088   0.378E-01    0.394E-01
DAV:  16    -0.577316812577E+03    0.21298E-03   -0.10211E-03 33456   0.242E-01    0.214E-01
DAV:  17    -0.577316842451E+03   -0.29874E-04   -0.28025E-04 28392   0.100E-01    0.155E-01
DAV:  18    -0.577316838376E+03    0.40746E-05   -0.18615E-05 12768   0.749E-02
   1 F= -.57731684E+03 E0= -.57726580E+03  d E =-.102080E+00

GeRh8, as DFT relaxed it:
C2/m; a 7.573, b 7.578, c 17.269, α 90.0, β 96.3, γ 90.0
Ge 4i 0.029 0.000 0.619
Ge 4i 0.529 0.000 0.619
Rh 4i 0.194 0.000 0.276
Rh 4i 0.916 0.000 0.165
Rh 8j 0.389 0.250 0.055
Rh 4i 0.316 0.000 0.500
Rh 8j 0.723 0.250 0.390
Rh 4i 0.861 0.000 0.944
Rh 8j 0.556 0.249 0.724
Rh 8j 0.667 0.250 0.166
Rh 4h 0.500 0.315 0.500
Rh 4i 0.695 0.000 0.276
Rh 4i 0.417 0.000 0.165
Rh 4i 0.361 0.000 0.944
Ge has 10 neighbours at 2.48–2.68 Å; Rh has 11 or 12 neighbours at 2.48–2.80 Å.

The relaxation of GeRh8 on the coarser k-mesh, printed by the script:
step   energy/eV  volume/Å³  force/(eV/Å)  pressure/GPa  cycles
   1  -792.17193      495.1        0.1462         -1.38      86
   2  -792.19294    492.491        0.0079         0.015      23

VASP's OSZICAR for GeRh8, on the final 6×6×2 k-mesh:
       N       E                     dE             d eps       ncg     rms          rms(c)
DAV:   1    -0.344786892271E+04   -0.34479E+04   -0.49454E+03 30024   0.584E+02    0.295E+02
DAV:   2    -0.542445328493E+04   -0.19766E+04   -0.52704E+04 32302   0.512E+02    0.636E+02
DAV:   3    -0.602343528161E+03    0.48221E+04   -0.16852E+04 24420   0.592E+02    0.280E+02
DAV:   4    -0.701083519293E+03   -0.98740E+02   -0.60112E+03 28632   0.228E+02    0.112E+02
DAV:   5    -0.808891618415E+03   -0.10781E+03   -0.25358E+03 28080   0.191E+02    0.111E+02
DAV:   6    -0.848444404356E+03   -0.39553E+02   -0.47585E+02 27416   0.123E+02    0.901E+01
DAV:   7    -0.821549517984E+03    0.26895E+02   -0.14880E+02 27520   0.839E+01    0.925E+01
DAV:   8    -0.809941408753E+03    0.11608E+02   -0.55560E+01 27384   0.293E+01    0.868E+01
DAV:   9    -0.809158732818E+03    0.78268E+00   -0.67644E+00 29024   0.108E+01    0.825E+01
DAV:  10    -0.801080714710E+03    0.80780E+01   -0.26203E+00 29744   0.798E+00    0.725E+01
DAV:  11    -0.801346217432E+03   -0.26550E+00   -0.71556E-01 27088   0.397E+00    0.703E+01
DAV:  12    -0.801350304762E+03   -0.40873E-02   -0.81298E-01 26984   0.575E+00    0.657E+01
DAV:  13    -0.796668872287E+03    0.46814E+01   -0.30924E+00 28136   0.905E+00    0.520E+01
DAV:  14    -0.794834426085E+03    0.18344E+01   -0.15887E+01 28760   0.202E+01    0.252E+01
DAV:  15    -0.794203509814E+03    0.63092E+00   -0.36855E+00 24656   0.826E+00    0.224E+01
DAV:  16    -0.794376711937E+03   -0.17320E+00   -0.36601E-01 27128   0.305E+00    0.223E+01
DAV:  17    -0.793782297542E+03    0.59441E+00   -0.13224E-01 27792   0.279E+00    0.208E+01
DAV:  18    -0.793852308806E+03   -0.70011E-01   -0.12594E-01 29080   0.222E+00    0.197E+01
DAV:  19    -0.793409946628E+03    0.44236E+00   -0.53867E-01 28256   0.591E+00    0.160E+01
DAV:  20    -0.793072080150E+03    0.33787E+00   -0.12911E+00 29408   0.773E+00    0.133E+01
DAV:  21    -0.792894595002E+03    0.17749E+00   -0.52231E-01 25592   0.385E+00    0.119E+01
DAV:  22    -0.792807513499E+03    0.87082E-01   -0.11412E-01 27744   0.204E+00    0.104E+01
DAV:  23    -0.792781714742E+03    0.25799E-01   -0.22057E-02 24888   0.929E-01    0.101E+01
DAV:  24    -0.792757285760E+03    0.24429E-01   -0.14544E-02 28000   0.841E-01    0.954E+00
DAV:  25    -0.792743688059E+03    0.13598E-01   -0.35072E-02 26792   0.106E+00    0.861E+00
DAV:  26    -0.792773391051E+03   -0.29703E-01   -0.10892E-01 25640   0.159E+00    0.783E+00
DAV:  27    -0.792760931576E+03    0.12459E-01   -0.57840E-02 23472   0.160E+00    0.714E+00
DAV:  28    -0.792684052562E+03    0.76879E-01   -0.44738E-02 24656   0.154E+00    0.563E+00
DAV:  29    -0.792639511401E+03    0.44541E-01   -0.39538E-02 32704   0.113E+00    0.469E+00
DAV:  30    -0.792629324187E+03    0.10187E-01   -0.12028E-02 25776   0.443E-01    0.442E+00
DAV:  31    -0.792621305311E+03    0.80189E-02   -0.22398E-03 27968   0.368E-01    0.421E+00
DAV:  32    -0.792579882047E+03    0.41423E-01   -0.46895E-02 27792   0.121E+00    0.246E+00
DAV:  33    -0.792568506478E+03    0.11376E-01   -0.23554E-02 29520   0.877E-01    0.167E+00
DAV:  34    -0.792562414099E+03    0.60924E-02   -0.13106E-02 29808   0.709E-01    0.108E+00
DAV:  35    -0.792563037592E+03   -0.62349E-03   -0.45983E-03 29832   0.292E-01    0.949E-01
DAV:  36    -0.792563335785E+03   -0.29819E-03   -0.90338E-04 27080   0.151E-01    0.806E-01
DAV:  37    -0.792563148531E+03    0.18725E-03   -0.14941E-03 23768   0.311E-01    0.440E-01
DAV:  38    -0.792563794347E+03   -0.64582E-03   -0.11142E-03 32512   0.180E-01    0.391E-01
DAV:  39    -0.792563473982E+03    0.32036E-03   -0.30710E-04 22608   0.965E-02    0.350E-01
DAV:  40    -0.792563301824E+03    0.17216E-03   -0.51950E-05 15800   0.577E-02    0.300E-01
DAV:  41    -0.792563168959E+03    0.13286E-03   -0.10449E-04 17464   0.579E-02    0.264E-01
DAV:  42    -0.792562611544E+03    0.55742E-03   -0.49691E-04 20440   0.162E-01    0.105E-01
DAV:  43    -0.792562703008E+03   -0.91464E-04   -0.16554E-04 21952   0.421E-02    0.943E-02
DAV:  44    -0.792562702202E+03    0.80623E-06   -0.68631E-06  9464   0.198E-02
   1 F= -.79256270E+03 E0= -.79246585E+03  d E =-.193710E+00

GeRh3, as DFT relaxed it:
P21/m; a 5.380, b 3.948, c 15.579, α 90.0, β 93.3, γ 90.0
Ge 2e 0.252 0.750 0.306
Ge 2e 0.650 0.250 0.198
Ge 2e 0.218 0.250 0.551
Rh 2e 0.397 0.750 0.143
Rh 2e 0.504 0.250 0.354
Rh 2e 0.795 0.750 0.287
Rh 2e 0.668 0.250 0.534
Rh 2e 0.125 0.250 0.218
Rh 2e 0.901 0.750 0.119
Rh 2e 0.634 0.250 0.038
Rh 2e 0.137 0.250 0.046
Rh 2e 0.989 0.750 0.602
Ge has 9 or 10 neighbours at 2.45–2.95 Å; Rh has 12 or 13 neighbours at 2.45–3.00 Å.

The relaxation of GeRh3 on the coarser k-mesh, printed by the script:
step   energy/eV  volume/Å³  force/(eV/Å)  pressure/GPa  cycles
   1  -501.31375    330.046        0.2341        -0.501      26
   2  -501.33668    329.629         0.031         0.342      18
   3   -501.3376     330.05        0.0122         0.265      17
   4  -501.33689    330.739        0.0092        -0.284      17
   5  -501.33752     330.37         0.002         -0.13      20

VASP's OSZICAR for GeRh3, on the final 9×6×2 k-mesh:
       N       E                     dE             d eps       ncg     rms          rms(c)
DAV:   1    -0.116592180247E+04   -0.11659E+04   -0.79965E+02 32656   0.365E+02    0.253E+02
DAV:   2    -0.308051514329E+04   -0.19146E+04   -0.26427E+04 32064   0.379E+02    0.457E+02
DAV:   3    -0.379301752096E+03    0.27012E+04   -0.75969E+03 24832   0.646E+02    0.243E+02
DAV:   4    -0.463137597199E+03   -0.83836E+02   -0.29811E+03 27424   0.217E+02    0.855E+01
DAV:   5    -0.499417150061E+03   -0.36280E+02   -0.11861E+03 27376   0.180E+02    0.766E+01
DAV:   6    -0.504282816075E+03   -0.48657E+01   -0.23384E+02 27608   0.933E+01    0.665E+01
DAV:   7    -0.505190919237E+03   -0.90810E+00   -0.32883E+01 28992   0.278E+01    0.605E+01
DAV:   8    -0.508342207306E+03   -0.31513E+01   -0.89520E+00 27048   0.204E+01    0.547E+01
DAV:   9    -0.510210028684E+03   -0.18678E+01   -0.29747E+00 29448   0.667E+00    0.575E+01
DAV:  10    -0.509005809428E+03    0.12042E+01   -0.95262E-01 29912   0.639E+00    0.525E+01
DAV:  11    -0.506164439132E+03    0.28414E+01   -0.19467E+00 28864   0.535E+00    0.444E+01
DAV:  12    -0.503744618864E+03    0.24198E+01   -0.45325E+00 30080   0.105E+01    0.300E+01
DAV:  13    -0.502788361358E+03    0.95626E+00   -0.20492E+00 28488   0.788E+00    0.266E+01
DAV:  14    -0.502963918014E+03   -0.17556E+00   -0.36605E-01 26464   0.368E+00    0.265E+01
DAV:  15    -0.502745628025E+03    0.21829E+00   -0.76095E-02 25672   0.210E+00    0.259E+01
DAV:  16    -0.502820038992E+03   -0.74411E-01   -0.20977E-02 30712   0.844E-01    0.265E+01
DAV:  17    -0.502712949610E+03    0.10709E+00   -0.10177E-02 32112   0.675E-01    0.259E+01
DAV:  18    -0.501566030280E+03    0.11469E+01   -0.13469E+00 29032   0.748E+00    0.160E+01
DAV:  19    -0.501713599271E+03   -0.14757E+00   -0.26098E-01 25256   0.237E+00    0.156E+01
DAV:  20    -0.501596595249E+03    0.11700E+00   -0.98408E-01 31376   0.443E+00    0.124E+01
DAV:  21    -0.502030245372E+03   -0.43365E+00   -0.12737E+00 32480   0.545E+00    0.129E+01
DAV:  22    -0.502145861076E+03   -0.11562E+00   -0.31789E-01 30640   0.330E+00    0.119E+01
DAV:  23    -0.501572699729E+03    0.57316E+00   -0.66067E-01 29720   0.438E+00    0.873E+00
DAV:  24    -0.501527762207E+03    0.44938E-01   -0.23060E-01 27072   0.229E+00    0.658E+00
DAV:  25    -0.501559279712E+03   -0.31518E-01   -0.20817E-02 28104   0.110E+00    0.632E+00
DAV:  26    -0.501661467334E+03   -0.10219E+00   -0.82014E-02 27856   0.213E+00    0.618E+00
DAV:  27    -0.501630809901E+03    0.30657E-01   -0.18077E-02 25208   0.833E-01    0.573E+00
DAV:  28    -0.501573600271E+03    0.57210E-01   -0.34145E-02 30048   0.126E+00    0.452E+00
DAV:  29    -0.501507194920E+03    0.66405E-01   -0.52404E-02 30960   0.112E+00    0.339E+00
DAV:  30    -0.501493909221E+03    0.13286E-01   -0.13000E-02 29280   0.531E-01    0.291E+00
DAV:  31    -0.501474038874E+03    0.19870E-01   -0.84582E-03 31600   0.436E-01    0.243E+00
DAV:  32    -0.501464517419E+03    0.95215E-02   -0.54555E-03 29784   0.400E-01    0.198E+00
DAV:  33    -0.501453399862E+03    0.11118E-01   -0.65421E-03 30152   0.503E-01    0.150E+00
DAV:  34    -0.501440785548E+03    0.12614E-01   -0.17910E-02 30736   0.691E-01    0.749E-01
DAV:  35    -0.501441313748E+03   -0.52820E-03   -0.28153E-03 25552   0.250E-01    0.625E-01
DAV:  36    -0.501439936247E+03    0.13775E-02   -0.90472E-04 30112   0.161E-01    0.484E-01
DAV:  37    -0.501438728399E+03    0.12078E-02   -0.25533E-03 29120   0.307E-01    0.184E-01
DAV:  38    -0.501438906543E+03   -0.17814E-03   -0.51765E-04 25272   0.124E-01    0.177E-01
DAV:  39    -0.501438909209E+03   -0.26663E-05   -0.84174E-05 23504   0.725E-02    0.189E-01
DAV:  40    -0.501438887964E+03    0.21245E-04   -0.37944E-05 17704   0.440E-02    0.150E-01
DAV:  41    -0.501438781550E+03    0.10641E-03   -0.18158E-04 11080   0.704E-02    0.620E-02
DAV:  42    -0.501438784956E+03   -0.34062E-05   -0.71966E-05 16712   0.353E-02
   1 F= -.50143878E+03 E0= -.50137668E+03  d E =-.124213E+00

Ge3Rh5, as DFT relaxed it:
Pbam; a 5.460, b 10.448, c 3.941, α 90.0, β 90.0, γ 90.0
Ge 4h 0.905 0.845 0.500
Ge 2c 0.500 0.000 0.000
Rh 4g 0.343 0.215 0.000
Rh 4h 0.835 0.608 0.500
Rh 2a 0.000 0.000 0.000
Ge has 8 neighbours at 2.40–2.76 Å; Rh has 11 to 14 neighbours at 2.40–3.10 Å.

The relaxation of Ge3Rh5 on the coarser k-mesh, printed by the script:
step   energy/eV  volume/Å³  force/(eV/Å)  pressure/GPa  cycles
   1  -317.95152    227.308         0.301        -2.648      15
   2  -317.99088    224.608        0.0111         0.085      13
   3  -317.99088    224.671        0.0048         0.116      14
   4  -317.99073     224.87        0.0135        -0.101      16
   5  -317.99089    224.792        0.0014         0.089      14

VASP's OSZICAR for Ge3Rh5, on the final 9×6×3 k-mesh:
       N       E                     dE             d eps       ncg     rms          rms(c)
DAV:   1    -0.318048577996E+03   -0.31805E+03   -0.37293E+00 15028   0.169E+01    0.321E+00
DAV:   2    -0.318030499057E+03    0.18079E-01   -0.46501E-01 17384   0.823E+00    0.181E+00
DAV:   3    -0.318027687909E+03    0.28111E-02   -0.97946E-02 20144   0.365E+00    0.147E+00
DAV:   4    -0.318021390498E+03    0.62974E-02   -0.22054E-02 17360   0.195E+00    0.116E+00
DAV:   5    -0.318022010265E+03   -0.61977E-03   -0.86567E-03 16888   0.959E-01    0.586E-01
DAV:   6    -0.318023652197E+03   -0.16419E-02   -0.76968E-03 18744   0.113E+00    0.430E-01
DAV:   7    -0.318021508558E+03    0.21436E-02   -0.35543E-03 17960   0.832E-01    0.117E-01
DAV:   8    -0.318021702915E+03   -0.19436E-03   -0.10919E-03 18288   0.197E-01    0.659E-02
DAV:   9    -0.318021722084E+03   -0.19169E-04   -0.69431E-05 16848   0.469E-02    0.511E-02
DAV:  10    -0.318021724129E+03   -0.20446E-05   -0.36927E-06  7400   0.213E-02
   1 F= -.31802172E+03 E0= -.31799767E+03  d E =-.481173E-01

The lowest states of the two searches for GeRh2, in the potential:
group  atoms  Å³/atom  meV/atom
Pnma      12    13.74       0.0
Pnma      12    13.74       0.0
P-1       54    13.83      39.5
Cm        18    13.81      45.8
Cm        18    13.81      45.8
C2/c      54    13.85      52.6
C2/m      24    13.89      55.7
Cm        18    13.94      61.8
C2/m      18    13.81      64.9
P1        54    13.81      65.9
Pm        24    13.88      69.3
P2/m      12    13.83      74.1

The lowest of them:
Pnma; a 5.444, b 4.010, c 7.554, α 90.0, β 90.0, γ 90.0
Ge 4c 0.213 0.250 0.604
Rh 4c 0.164 0.250 0.931
Rh 4c 0.530 0.250 0.206
Ge has 9 neighbours at 2.47–2.84 Å; Rh has 12 or 13 neighbours at 2.47–2.88 Å.

The lowest states of the two searches for Ge3Rh7, in the potential:
group  atoms  Å³/atom  meV/atom
Pmc21     20    13.75       0.0
Pmc21     20    13.75       0.0
P21/m     20    13.76       6.7
P21/m     20    13.76       6.7
C2/m      10    13.75       7.1
C2/m      10    13.75       7.1
P21/m     20    13.76       9.7
P21/m     20    13.76       9.7
P-1       20    13.81      30.8
P2/m      20    13.81      33.0
Pm        20    13.80      39.3
Pm        20    13.84      44.3

The lowest of them:
Pmc21; a 4.041, b 12.793, c 5.320, α 90.0, β 90.0, γ 90.0
Ge 2b 0.500 0.088 0.193
Ge 2a 0.000 0.605 0.571
Ge 2a 0.000 0.791 0.108
Rh 2b 0.500 0.321 0.873
Rh 2a 0.000 0.402 0.559
Rh 2b 0.500 0.272 0.376
Rh 2b 0.500 0.476 0.249
Rh 2a 0.000 0.809 0.572
Rh 2a 0.000 0.024 0.429
Rh 2b 0.500 0.893 0.234
Ge has 8 or 10 neighbours at 2.45–2.89 Å; Rh has 11 to 13 neighbours at 2.45–2.91 Å.

The lowest states of the two searches for Ge2Rh5, in the potential:
group  atoms  Å³/atom  meV/atom
Pnma      28    13.75       0.0
Pnma      28    13.75       0.0
Pm        28    13.76       7.5
Pm        28    13.76       8.8
Pm        28    13.77      13.0
Pnma      28    13.77      13.2
Pnma      28    13.77      13.2
Pm        28    13.77      14.6
Pm        28    13.80      19.0
Pm        28    13.89      25.5
Pm        28    13.79      31.3
Pm        28    13.80      32.3

The lowest of them:
Pnma; a 5.279, b 4.053, c 17.997, α 90.0, β 90.0, γ 90.0
Ge 4c 0.794 0.250 0.543
Ge 4c 0.336 0.250 0.676
Rh 4c 0.846 0.250 0.267
Rh 4c 0.330 0.250 0.530
Rh 4c 0.974 0.250 0.412
Rh 4c 0.844 0.250 0.680
Rh 4c 0.971 0.250 0.122
Ge has 8 or 10 neighbours at 2.46–2.84 Å; Rh has 11 to 13 neighbours at 2.46–2.92 Å.

The lowest states of the two searches for GeRh3, in the potential:
group   atoms  Å³/atom  meV/atom
P21/m      24    13.75       0.0
P21/m      24    13.76       2.2
I4/mcm      8    13.78       5.3
I4/mcm      8    13.78       5.3
Pm         20    13.76       7.1
P4/mbm      8    13.78       8.3
P4/mbm      8    13.78       8.3
Pmc21      16    13.76       9.0
Pmc21      16    13.75       9.0
Amm2       16    13.78      25.2
Pm         24    13.80      25.8
P21/m      16    13.78      28.7

The lowest of them:
P21/m; a 5.377, b 3.952, c 15.559, α 90.0, β 93.3, γ 90.0
Ge 2e 0.254 0.250 0.305
Ge 2e 0.647 0.750 0.199
Ge 2e 0.218 0.750 0.551
Rh 2e 0.396 0.250 0.142
Rh 2e 0.505 0.750 0.355
Rh 2e 0.794 0.250 0.287
Rh 2e 0.671 0.750 0.534
Rh 2e 0.124 0.750 0.219
Rh 2e 0.899 0.250 0.120
Rh 2e 0.633 0.750 0.039
Rh 2e 0.135 0.750 0.046
Rh 2e 0.989 0.250 0.603
Ge has 10 neighbours at 2.47–2.94 Å; Rh has 12 or 13 neighbours at 2.47–3.02 Å.

The lowest states of the two searches for GeRh4, in the potential:
group  atoms  Å³/atom  meV/atom
Pm        20    13.78       0.0
C2/m      10    13.76       3.9
C2/m      10    13.76       3.9
P21/m     20    13.79       4.1
Cm        30    13.77       6.7
Cm        30    13.79       7.3
Pm        20    13.78       7.9
Pm        20    13.78       7.9
Pm        20    13.77       9.5
I4cm      40    13.74      10.7
P1        20    13.81      12.1
P-1       20    13.80      13.0

The lowest of them:
Pm; a 5.326, b 3.935, c 13.285, α 90.0, β 98.0, γ 90.0
Ge 1b 0.495 0.500 0.812
Ge 1a 0.052 0.000 0.692
Ge 1b 0.019 0.500 0.998
Ge 1b 0.572 0.500 0.199
Rh 1b 0.267 0.500 0.616
Rh 1b 0.952 0.500 0.793
Rh 1a 0.281 0.000 0.874
Rh 1b 0.753 0.500 0.595
Rh 1a 0.797 0.000 0.919
Rh 1a 0.476 0.000 0.498
Rh 1b 0.513 0.500 0.000
Rh 1a 0.578 0.000 0.710
Rh 1a 0.748 0.000 0.118
Rh 1a 0.409 0.000 0.287
Rh 1b 0.692 0.500 0.397
Rh 1a 0.235 0.000 0.078
Rh 1a 0.922 0.000 0.309
Rh 1b 0.196 0.500 0.405
Rh 1a 0.980 0.000 0.505
Rh 1b 0.084 0.500 0.199
Ge has 8 to 12 neighbours at 2.45–2.98 Å; Rh has 10 to 13 neighbours at 2.45–3.08 Å.

The lowest states of the two searches for GeRh5, in the potential:
group  atoms  Å³/atom  meV/atom
Pmc21     24    13.76       0.0
Amm2      24    13.76       2.5
Amm2      24    13.76       2.5
Pm        24    13.78      16.2
Pm        24    13.78      16.2
P21/m     24    13.77      16.3
Pm        24    13.78      18.1
P21/m     24    13.77      19.0
P21/m     24    13.77      19.0
P21/m     24    13.79      19.1
P21/m     24    13.79      19.1
Pm        24    13.80      21.2

The lowest of them:
Pmc21; a 3.884, b 15.834, c 5.368, α 90.0, β 90.0, γ 90.0
Ge 2a 0.000 0.070 0.460
Ge 2b 0.500 0.826 0.366
Rh 2b 0.500 0.501 0.877
Rh 2a 0.000 0.413 0.625
Rh 2b 0.500 0.668 0.375
Rh 2a 0.000 0.255 0.133
Rh 2a 0.000 0.582 0.626
Rh 2b 0.500 0.332 0.377
Rh 2a 0.000 0.237 0.626
Rh 2b 0.500 0.020 0.703
Rh 2a 0.000 0.910 0.505
Rh 2b 0.500 0.158 0.348
Ge has 10 neighbours at 2.46–2.94 Å; Rh has 12 or 13 neighbours at 2.46–3.09 Å.

The lowest states of the two searches for GeRh8, in the potential:
group  atoms  Å³/atom  meV/atom
C2/m      36    13.75       0.0
C2/m      36    13.75       0.0
P1        36    13.71       7.1
Cm        36    13.72       9.1
Cm        36    13.75      10.0
C2/m      18    13.76      10.7
Cm        18    13.78      10.9
P1        36    13.72      11.4
P-1       18    13.71      11.9
P-1       18    13.72      14.2
P-1       18    13.72      14.7
P-1       18    13.71      14.8

The lowest of them:
C2/m; a 7.587, b 7.585, c 17.309, α 90.0, β 96.3, γ 90.0
Ge 4i 0.030 0.000 0.619
Ge 4i 0.530 0.000 0.619
Rh 4i 0.193 0.000 0.276
Rh 4i 0.916 0.000 0.165
Rh 8j 0.389 0.250 0.055
Rh 4i 0.316 0.000 0.500
Rh 8j 0.722 0.250 0.390
Rh 4i 0.861 0.000 0.944
Rh 8j 0.556 0.249 0.723
Rh 8j 0.667 0.250 0.166
Rh 4h 0.500 0.316 0.500
Rh 4i 0.695 0.000 0.276
Rh 4i 0.416 0.000 0.165
Rh 4i 0.361 0.000 0.944
Ge has 10 neighbours at 2.48–2.69 Å; Rh has 11 or 12 neighbours at 2.48–2.79 Å.

The lowest of them:
Cm; a 4.726, b 2.729, c 24.904, α 90.0, β 90.0, γ 90.0
Rh 2a 0.610 0.000 0.462
Rh 2a 0.278 0.000 0.898
Rh 2a 0.944 0.000 0.550
Rh 2a 0.277 0.000 0.375
Rh 2a 0.611 0.000 0.725
Rh 2a 0.943 0.000 0.289
Rh 2a 0.277 0.000 0.637
Rh 2a 0.944 0.000 0.812
Au 2a 0.276 0.000 0.094
Au 2a 0.610 0.000 0.194
Au 2a 0.611 0.000 0.993
Rh has 12 neighbours at 2.66–2.84 Å; Au has 12 neighbours at 2.73–2.97 Å.

The lowest states of the two searches for GeAu3, in the potential:
group  atoms  Å³/atom  meV/atom
P21/c     16    17.49       0.0
C2/m       8    17.87       6.1
P21/c     16    17.85       7.5
Cmce      16    17.23       7.9
Cmce      16    17.23       7.9
P-1       16    17.68       9.5
Pbcm      16    17.29      10.0
P21        8    17.56      10.4
P21/c     32    17.23      11.4
P21/m      8    17.30      11.7
P21/m      8    17.30      11.7
P1        32    17.54      12.7

The lowest of them:
P21/c; a 6.658, b 7.027, c 6.922, α 90.0, β 120.2, γ 90.0
Ge 4e 0.183 0.648 0.219
Au 4e 0.164 0.119 0.979
Au 4e 0.744 0.000 0.590
Au 4e 0.503 0.832 0.159
Ge has 8 neighbours at 2.59–2.87 Å; Au has 9 or 11 neighbours at 2.59–3.21 Å.
